# Local structure and the atoms' vibrations: KRbTa3AuO9, polymorph S91

The nominal charges in KRbTa3AuO9 are K +1, Rb +1, Ta +5, Au +1 and O -2.

Local structure and the atoms' vibrations of polymorph S91: near contacts, from the learned potential's harmonic phonons
| Pair | Contacts in the primitive cell | Mean length (Å) | Static variance (Å²) | Thermal σ² at 20 K (Å²) | At 300 K | Range of lengths (Å) | Range of σ² at 300 K |
| --- | --- | --- | --- | --- | --- | --- | --- |
| K–O | 28 | 2.825 | 0.0436 | 0.0068 | 0.0197 | 2.486 to 3.202 | 0.0070 to 0.0415 |
| Rb–O | 23 | 2.846 | 0.0435 | 0.0054 | 0.0170 | 2.556 to 3.272 | 0.0061 to 0.0531 |
| Ta–O | 70 | 1.995 | 0.0160 | 0.0022 | 0.0034 | 1.793 to 2.313 | 0.0015 to 0.0088 |
| Au–O | 8 | 2.022 | 0.0002 | 0.0019 | 0.0026 | 2.002 to 2.044 | 0.0024 to 0.0028 |

The atoms' vibrations in S91, where β is the reduced partition function ratio for a nominal isotope one unit heavier than the element's mean mass
| Element | Kinetic energy at 300 K (meV) | Mean force constant (N/m) | 1000 ln β per mass unit at 300 K | At 600 K |
| --- | --- | --- | --- | --- |
| O | 55.43 | 246 | 37.89 | 10.54 |
| K | 40.54 | 56 | 1.70 | 0.43 |
| Rb | 39.68 | 62 | 0.40 | 0.10 |
| Ta | 42.45 | 571 | 0.78 | 0.21 |
| Au | 39.97 | 196 | 0.23 | 0.06 |

Limits and warnings
The motion is harmonic, so the peaks are symmetric. These values have no error bar of their own.
No separate long-range electric term is added to the phonons, so the splitting of longitudinal from transverse optical modes is missing at Γ and rough near it.
The list of Ta–O contacts stops at a gap after 2.313 Å. The next, at 2.408 Å, is still a close one, so the count doesn't give the coordination number.

Wall time and hardware
The phonons, the pair distributions and the neutron spectra together, in the learned potential, for S91 (60 atoms in the cell): 122 s on one H100 and 20 CPU cores, both shared with up to five other calculations.
